# A comparison of methods: VBSO3 (part 1 of 2)

The nominal charges in VBSO3 are V +5, B +3, S -2 and O -2.

VASP's OUTCAR for polymorph S2, relaxed in r2SCAN+D3(BJ)
  FREE ENERGIE OF THE ION-ELECTRON SYSTEM (eV)
  ---------------------------------------------------
  free  energy   TOTEN  =      -250.51201400 eV
  energy  without entropy=     -250.51201400  energy(sigma->0) =     -250.51201400
 Edisp (eV)   -2.14071
  in kB      -5.59508    -5.98157    -5.43919    -0.11599     0.05699     0.04623
  external pressure =       -5.67 kB  Pullay stress =        0.00 kB
 VOLUME and BASIS-vectors are now :
 -----------------------------------------------------------------------------
  energy-cutoff  :      600.00
  volume of cell :      293.83
      direct lattice vectors                 reciprocal lattice vectors
     5.977333751  0.012853541  0.010090186     0.167104186  0.059828419  0.038998635
    -2.134321543  5.983018525 -0.033346705    -0.000382346  0.167079463  0.013661751
    -1.674401216 -0.675179517  8.210399455    -0.000206916  0.000605070  0.121804314
  length of vectors
     5.977356088  6.352397274  8.406553754     0.181725458  0.167637516  0.121805992

VASP's OUTCAR for polymorph S2, relaxed in r2SCAN+D4
  FREE ENERGIE OF THE ION-ELECTRON SYSTEM (eV)
  ---------------------------------------------------
  free  energy   TOTEN  =      -250.20066175 eV
  energy  without entropy=     -250.20066175  energy(sigma->0) =     -250.20066175
  Edisp (eV):   -1.82128
  in kB      -6.02739    -6.05836    -5.71132     0.01469    -0.13347     0.01110
  external pressure =       -5.93 kB  Pullay stress =        0.00 kB
 VOLUME and BASIS-vectors are now :
 -----------------------------------------------------------------------------
  energy-cutoff  :      600.00
  volume of cell :      295.10
      direct lattice vectors                 reciprocal lattice vectors
     5.985877675  0.010935902  0.009843849     0.166886965  0.059773993  0.038740763
    -2.138090517  5.987021694 -0.027071152    -0.000326945  0.166971403  0.013314865
    -1.674009400 -0.659469140  8.228786159    -0.000200717  0.000477799  0.121522065
  length of vectors
     5.985895759  6.357404554  8.423189934     0.181452573  0.167501767  0.121523171

VASP's OUTCAR for polymorph S2, relaxed in r2SCAN+rVV10
  FREE ENERGIE OF THE ION-ELECTRON SYSTEM (eV)
  ---------------------------------------------------
  free  energy   TOTEN  =      -244.08300221 eV
  energy  without entropy=     -244.08300221  energy(sigma->0) =     -244.08300221
  in kB      -5.68462    -4.71335    -5.36274     0.30402     0.01498     0.16148
  external pressure =       -5.25 kB  Pullay stress =        0.00 kB
 VOLUME and BASIS-vectors are now :
 -----------------------------------------------------------------------------
  energy-cutoff  :      600.00
  volume of cell :      293.73
      direct lattice vectors                 reciprocal lattice vectors
     5.978200211  0.012723527  0.006614879     0.167103599  0.059936344  0.039097788
    -2.140549569  5.983697371 -0.024231676    -0.000370745  0.167043834  0.013756598
    -1.676182415 -0.679479559  8.205621179    -0.000135804  0.000444973  0.121876784
  length of vectors
     5.978217411  6.355090389  8.402588821     0.181781779  0.167609737  0.121877672

VASP's OUTCAR for polymorph S14, relaxed in r2SCAN+D3(BJ)
  FREE ENERGIE OF THE ION-ELECTRON SYSTEM (eV)
  ---------------------------------------------------
  free  energy   TOTEN  =      -499.35995510 eV
  energy  without entropy=     -499.35995510  energy(sigma->0) =     -499.35995510
 Edisp (eV)   -3.87316
  in kB      -5.79593    -4.88365    -5.19859    -0.10293    -0.10208     0.52887
  external pressure =       -5.29 kB  Pullay stress =        0.00 kB
 VOLUME and BASIS-vectors are now :
 -----------------------------------------------------------------------------
  energy-cutoff  :      600.00
  volume of cell :      646.72
      direct lattice vectors                 reciprocal lattice vectors
     6.130027371  0.001963775 -0.021101983     0.163214612  0.043402886  0.028209224
    -2.659106629  9.985504395  0.021459207     0.000020181  0.100117919  0.015179599
    -1.400407349 -1.601893620 10.567243760     0.000325886 -0.000116640  0.094657562
  length of vectors
     6.130064006 10.333518596 10.779324868     0.171226693  0.101262127  0.094658195

VASP's OUTCAR for polymorph S14, relaxed in r2SCAN+D4
  FREE ENERGIE OF THE ION-ELECTRON SYSTEM (eV)
  ---------------------------------------------------
  free  energy   TOTEN  =      -498.81947128 eV
  energy  without entropy=     -498.81947128  energy(sigma->0) =     -498.81947128
  Edisp (eV):   -3.31995
  in kB      -5.80377    -5.21322    -5.31883    -0.00113     0.08773     0.26293
  external pressure =       -5.45 kB  Pullay stress =        0.00 kB
 VOLUME and BASIS-vectors are now :
 -----------------------------------------------------------------------------
  energy-cutoff  :      600.00
  volume of cell :      649.15
      direct lattice vectors                 reciprocal lattice vectors
     6.134277304  0.001445512 -0.018577513     0.163093032  0.043373471  0.028022294
    -2.661796116  9.989232884  0.030429427     0.000021963  0.100067830  0.015038255
    -1.396879012 -1.591720684 10.593696556     0.000285943 -0.000211374  0.094401701
  length of vectors
     6.134305605 10.337836240 10.803298220     0.171072628  0.101191502  0.094402371

VASP's OUTCAR for polymorph S14, relaxed in r2SCAN+rVV10
  FREE ENERGIE OF THE ION-ELECTRON SYSTEM (eV)
  ---------------------------------------------------
  free  energy   TOTEN  =      -486.34966075 eV
  energy  without entropy=     -486.34965535  energy(sigma->0) =     -486.34965805
  in kB      -5.55962    -5.10449    -5.35726    -0.06172     0.14007     0.04522
  external pressure =       -5.34 kB  Pullay stress =        0.00 kB
 VOLUME and BASIS-vectors are now :
 -----------------------------------------------------------------------------
  energy-cutoff  :      600.00
  volume of cell :      644.45
      direct lattice vectors                 reciprocal lattice vectors
     6.128064485  0.011787715 -0.172495498     0.163759383  0.043669028  0.023437249
    -2.679016212  9.975004149  0.132921385     0.000255685  0.100107055  0.015924408
    -1.063878815 -1.676717915 10.557586272     0.002672369 -0.000546873  0.094901060
  length of vectors
     6.130503077 10.329351564 10.742711436     0.171094782  0.101366043  0.094940254

VASP's OUTCAR for polymorph S9, relaxed in r2SCAN+D3(BJ)
  FREE ENERGIE OF THE ION-ELECTRON SYSTEM (eV)
  ---------------------------------------------------
  free  energy   TOTEN  =      -500.66451742 eV
  energy  without entropy=     -500.66451742  energy(sigma->0) =     -500.66451742
 Edisp (eV)   -4.25478
  in kB      -6.85245    -7.18128    -7.17930     0.16004     0.05877    -0.10826
  external pressure =       -7.07 kB  Pullay stress =        0.00 kB
 VOLUME and BASIS-vectors are now :
 -----------------------------------------------------------------------------
  energy-cutoff  :      600.00
  volume of cell :      591.96
      direct lattice vectors                 reciprocal lattice vectors
     6.021207385  0.001875581 -0.000346981     0.166070685  0.030983250  0.011946373
    -1.788479649  9.589513519 -0.008391883    -0.000030421  0.104306337  0.035920076
    -0.078825911 -3.531394127 10.254554837     0.000005594  0.000086408  0.097547441
  length of vectors
     6.021207687  9.754870548 10.845868011     0.169358052  0.110318016  0.097547479

VASP's OUTCAR for polymorph S9, relaxed in r2SCAN+D4
  FREE ENERGIE OF THE ION-ELECTRON SYSTEM (eV)
  ---------------------------------------------------
  free  energy   TOTEN  =      -500.04706242 eV
  energy  without entropy=     -500.04706242  energy(sigma->0) =     -500.04706242
  Edisp (eV):   -3.62636
  in kB      -5.99767    -6.01147    -5.61572     0.30712     0.06271    -0.00242
  external pressure =       -5.87 kB  Pullay stress =        0.00 kB
 VOLUME and BASIS-vectors are now :
 -----------------------------------------------------------------------------
  energy-cutoff  :      600.00
  volume of cell :      593.79
      direct lattice vectors                 reciprocal lattice vectors
     6.020301222 -0.003624955  0.002657190     0.166118092  0.031032501  0.011869096
    -1.796955037  9.623235912 -0.010643857     0.000046737  0.103963626  0.035938059
    -0.070486440 -3.544563031 10.254001748    -0.000042999  0.000099875  0.097557130
  length of vectors
     6.020302900  9.789577627 10.849582815     0.169408123  0.109999918  0.097557191

VASP's OUTCAR for polymorph S9, relaxed in r2SCAN+rVV10
  FREE ENERGIE OF THE ION-ELECTRON SYSTEM (eV)
  ---------------------------------------------------
  free  energy   TOTEN  =      -487.80673723 eV
  energy  without entropy=     -487.80673723  energy(sigma->0) =     -487.80673723
  in kB      -6.00023    -6.31206    -5.91348     0.12068     0.04665     0.08278
  external pressure =       -6.08 kB  Pullay stress =        0.00 kB
 VOLUME and BASIS-vectors are now :
 -----------------------------------------------------------------------------
  energy-cutoff  :      600.00
  volume of cell :      590.52
      direct lattice vectors                 reciprocal lattice vectors
     6.019299822 -0.021869764  0.038649143     0.166158383  0.030419657  0.013147692
    -1.756463137  9.576307964  0.041305096     0.000145179  0.104293983  0.036404647
    -0.155783064 -3.570868050 10.230635378    -0.000628297 -0.000535995  0.097548991
  length of vectors
     6.019463630  9.736146213 10.837032215     0.169430887  0.110465173  0.097552487

VASP's OUTCAR for polymorph S12, relaxed in r2SCAN+D3(BJ)
  FREE ENERGIE OF THE ION-ELECTRON SYSTEM (eV)
  ---------------------------------------------------
  free  energy   TOTEN  =      -500.58777082 eV
  energy  without entropy=     -500.58777082  energy(sigma->0) =     -500.58777082
 Edisp (eV)   -4.27181
  in kB      -5.76264    -5.63700    -5.50023    -0.24586    -0.12586     0.01747
  external pressure =       -5.63 kB  Pullay stress =        0.00 kB
 VOLUME and BASIS-vectors are now :
 -----------------------------------------------------------------------------
  energy-cutoff  :      600.00
  volume of cell :      589.53
      direct lattice vectors                 reciprocal lattice vectors
     7.148394893  0.006997463  0.000329713     0.139856032  0.035713443  0.011975482
    -2.116591167  8.288836674 -0.000405196    -0.000118866  0.120614685  0.017309401
    -0.487096362 -1.427995568  9.947157592    -0.000004641  0.000003729  0.100531539
  length of vectors
     7.148398325  8.554809859 10.060933275     0.144839815  0.121850448  0.100531540

VASP's OUTCAR for polymorph S12, relaxed in r2SCAN+D4
  FREE ENERGIE OF THE ION-ELECTRON SYSTEM (eV)
  ---------------------------------------------------
  free  energy   TOTEN  =      -499.96835118 eV
  energy  without entropy=     -499.96835118  energy(sigma->0) =     -499.96835118
  Edisp (eV):   -3.63480
  in kB      -5.98230    -5.99284    -5.98159     0.05766    -0.09733    -0.01004
  external pressure =       -5.99 kB  Pullay stress =        0.00 kB
 VOLUME and BASIS-vectors are now :
 -----------------------------------------------------------------------------
  energy-cutoff  :      600.00
  volume of cell :      592.14
      direct lattice vectors                 reciprocal lattice vectors
     7.155067623  0.009875454 -0.001368767     0.139714307  0.035551820  0.011984472
    -2.115237763  8.311315168  0.003887815    -0.000162696  0.120268429  0.017242948
    -0.490487526 -1.427662173  9.953222080     0.000019277 -0.000042089  0.100464891
  length of vectors
     7.155074569  8.576258260 10.067046591     0.144663911  0.121498316  0.100464901

VASP's OUTCAR for polymorph S12, relaxed in r2SCAN+rVV10
  FREE ENERGIE OF THE ION-ELECTRON SYSTEM (eV)
  ---------------------------------------------------
  free  energy   TOTEN  =      -487.72775031 eV
  energy  without entropy=     -487.72775031  energy(sigma->0) =     -487.72775031
  in kB      -6.23293    -6.61222    -6.11947     0.05791     0.03431    -0.16187
  external pressure =       -6.32 kB  Pullay stress =        0.00 kB
 VOLUME and BASIS-vectors are now :
 -----------------------------------------------------------------------------
  energy-cutoff  :      600.00
  volume of cell :      589.64
      direct lattice vectors                 reciprocal lattice vectors
     7.150185374 -0.011717840  0.000386566     0.139914214  0.035606000  0.012044353
    -2.111651062  8.293357109  0.013012693     0.000196697  0.120601065  0.017495071
    -0.489183490 -1.441926620  9.945321491    -0.000005696 -0.000159181  0.100526432
  length of vectors
     7.150194986  8.557979415 10.061206311     0.144875260  0.121863584  0.100526558

VASP's OUTCAR for polymorph S11, relaxed in r2SCAN+D3(BJ)
  FREE ENERGIE OF THE ION-ELECTRON SYSTEM (eV)
  ---------------------------------------------------
  free  energy   TOTEN  =      -500.60392738 eV
  energy  without entropy=     -500.60392738  energy(sigma->0) =     -500.60392738
 Edisp (eV)   -4.27203
  in kB      -6.22333    -6.40913    -5.96267    -0.08067    -0.00224     0.02291
  external pressure =       -6.20 kB  Pullay stress =        0.00 kB
 VOLUME and BASIS-vectors are now :
 -----------------------------------------------------------------------------
  energy-cutoff  :      600.00
  volume of cell :      589.52
      direct lattice vectors                 reciprocal lattice vectors
     7.145162098 -0.001030375  0.002072088     0.139956463  0.035454250  0.012023712
    -2.102148049  8.298285616 -0.000024069     0.000012280  0.120509981  0.017579408
    -0.486771993 -1.450333214  9.942633336    -0.000029168 -0.000007097  0.100574513
  length of vectors
     7.145162473  8.560407150 10.059640702     0.144877138  0.121785431  0.100574518

VASP's OUTCAR for polymorph S11, relaxed in r2SCAN+D4
  FREE ENERGIE OF THE ION-ELECTRON SYSTEM (eV)
  ---------------------------------------------------
  free  energy   TOTEN  =      -499.98419142 eV
  energy  without entropy=     -499.98419142  energy(sigma->0) =     -499.98419142
  Edisp (eV):   -3.63570
  in kB      -6.15882    -6.25714    -6.08809     0.06255    -0.04292    -0.07686
  external pressure =       -6.17 kB  Pullay stress =        0.00 kB
 VOLUME and BASIS-vectors are now :
 -----------------------------------------------------------------------------
  energy-cutoff  :      600.00
  volume of cell :      592.00
      direct lattice vectors                 reciprocal lattice vectors
     7.151579034  0.003705630 -0.000412731     0.139811683  0.035261996  0.012043039
    -2.098542462  8.318654964  0.005677654    -0.000061264  0.120184345  0.017495423
    -0.491630190 -1.448498621  9.948701443     0.000005835 -0.000067125  0.100506146
  length of vectors
     7.151580006  8.579273460 10.065610210     0.144691914  0.121451103  0.100506168

VASP's OUTCAR for polymorph S11, relaxed in r2SCAN+rVV10
  FREE ENERGIE OF THE ION-ELECTRON SYSTEM (eV)
  ---------------------------------------------------
  free  energy   TOTEN  =      -487.74384303 eV
  energy  without entropy=     -487.74384303  energy(sigma->0) =     -487.74384303
  in kB      -6.08242    -6.60392    -6.21236    -0.11518     0.06692    -0.12959
  external pressure =       -6.30 kB  Pullay stress =        0.00 kB
 VOLUME and BASIS-vectors are now :
 -----------------------------------------------------------------------------
  energy-cutoff  :      600.00
  volume of cell :      589.50
      direct lattice vectors                 reciprocal lattice vectors
     7.148421353  0.017183985 -0.004551080     0.139812587  0.035802581  0.011978093
    -2.121838760  8.285075390  0.002728400    -0.000278756  0.120621776  0.017599984
    -0.480266157 -1.452562853  9.947556403     0.000064042 -0.000016704  0.100527854
  length of vectors
     7.148443456  8.552466392 10.064515528     0.144820092  0.121899343  0.100527875

VASP's OUTCAR for polymorph S13, relaxed in r2SCAN+D3(BJ)
  FREE ENERGIE OF THE ION-ELECTRON SYSTEM (eV)
  ---------------------------------------------------
  free  energy   TOTEN  =      -500.60122990 eV
  energy  without entropy=     -500.60122990  energy(sigma->0) =     -500.60122990
 Edisp (eV)   -4.23764
  in kB      -5.71033    -5.85046    -5.29484     0.00609    -0.30122    -0.01838
  external pressure =       -5.62 kB  Pullay stress =        0.00 kB
 VOLUME and BASIS-vectors are now :
 -----------------------------------------------------------------------------
  energy-cutoff  :      600.00
  volume of cell :      592.72
      direct lattice vectors                 reciprocal lattice vectors
     5.997234953 -0.001411698 -0.002085030     0.166735310 -0.039028224  0.002840511
     2.306728245  9.854684862 -0.000775554     0.000012819  0.101469074 -0.031830692
     0.565500394  3.145782662 10.028274075     0.000034668 -0.000000267  0.099716185
  length of vectors
     5.997235482 10.121057728 10.525303804     0.171265683  0.106344563  0.099716191

VASP's OUTCAR for polymorph S13, relaxed in r2SCAN+D4
  FREE ENERGIE OF THE ION-ELECTRON SYSTEM (eV)
  ---------------------------------------------------
  free  energy   TOTEN  =      -499.98930553 eV
  energy  without entropy=     -499.98930553  energy(sigma->0) =     -499.98930553
  Edisp (eV):   -3.60892
  in kB      -6.26349    -6.47823    -6.15226     0.02132    -0.16936    -0.02734
  external pressure =       -6.30 kB  Pullay stress =        0.00 kB
 VOLUME and BASIS-vectors are now :
 -----------------------------------------------------------------------------
  energy-cutoff  :      600.00
  volume of cell :      595.30
      direct lattice vectors                 reciprocal lattice vectors
     6.004457515 -0.001116557 -0.002162362     0.166536722 -0.038953678  0.002852432
     2.309993609  9.875975852  0.002391635     0.000007366  0.101261802 -0.031832247
     0.566211872  3.155827243 10.039156957     0.000035869 -0.000032514  0.099618156
  length of vectors
     6.004458008 10.142532979 10.538715001     0.171055562  0.106147278  0.099618167

VASP's OUTCAR for polymorph S13, relaxed in r2SCAN+rVV10
  FREE ENERGIE OF THE ION-ELECTRON SYSTEM (eV)
  ---------------------------------------------------
  free  energy   TOTEN  =      -487.73410663 eV
  energy  without entropy=     -487.73357837  energy(sigma->0) =     -487.73384250
  in kB      -6.46775    -6.34817    -6.20087    -0.02821    -0.12875    -0.00755
  external pressure =       -6.34 kB  Pullay stress =        0.00 kB
 VOLUME and BASIS-vectors are now :
 -----------------------------------------------------------------------------
  energy-cutoff  :      600.00
  volume of cell :      592.73
      direct lattice vectors                 reciprocal lattice vectors
     5.998904909 -0.021333612 -0.022155955     0.166564171 -0.039681684  0.002219496
     2.344663893  9.840509433 -0.022083612     0.000242897  0.101491163 -0.031957868
     0.618151366  3.155460098 10.025745843     0.000368626  0.000135861  0.099677714
  length of vectors
     5.998983757 10.116005257 10.528752027     0.171240139  0.106404043  0.099678489

VASP's OUTCAR for polymorph S15, relaxed in r2SCAN+D3(BJ)
  FREE ENERGIE OF THE ION-ELECTRON SYSTEM (eV)
  ---------------------------------------------------
  free  energy   TOTEN  =      -249.98810665 eV
  energy  without entropy=     -249.98810253  energy(sigma->0) =     -249.98810459
 Edisp (eV)   -2.10020
  in kB      -5.14527    -5.82551    -5.68303     0.33456    -0.07576    -0.10062
  external pressure =       -5.55 kB  Pullay stress =        0.00 kB
 VOLUME and BASIS-vectors are now :
 -----------------------------------------------------------------------------
  energy-cutoff  :      600.00
  volume of cell :      301.19
      direct lattice vectors                 reciprocal lattice vectors
     5.984742677 -0.004806789  0.000205373     0.167135180  0.057205338  0.067816627
    -2.034066519  5.954282066 -0.009623691     0.000133335  0.168069833  0.048212284
    -2.602257022 -2.424253093  8.458234158    -0.000003906  0.000189839  0.118281196
  length of vectors
     5.984744611  6.292137486  9.175536483     0.189223979  0.174848251  0.118281348

VASP's OUTCAR for polymorph S15, relaxed in r2SCAN+D4
  FREE ENERGIE OF THE ION-ELECTRON SYSTEM (eV)
  ---------------------------------------------------
  free  energy   TOTEN  =      -249.68811145 eV
  energy  without entropy=     -249.68810880  energy(sigma->0) =     -249.68811013
  Edisp (eV):   -1.78490
  in kB      -5.10378    -5.97413    -5.47982     0.25623    -0.09455    -0.08599
  external pressure =       -5.52 kB  Pullay stress =        0.00 kB
 VOLUME and BASIS-vectors are now :
 -----------------------------------------------------------------------------
  energy-cutoff  :      600.00
  volume of cell :      303.73
      direct lattice vectors                 reciprocal lattice vectors
     5.988212081 -0.004673137  0.000249470     0.167036658  0.057296013  0.067412364
    -2.035110101  5.956556197 -0.020010112     0.000129168  0.168088106  0.048144568
    -2.603758841 -2.439891262  8.525427451    -0.000004585  0.000392845  0.117407199
  length of vectors
     5.988213909  6.294651321  9.242052948     0.189019854  0.174847155  0.117407857

VASP's OUTCAR for polymorph S15, relaxed in r2SCAN+rVV10
  FREE ENERGIE OF THE ION-ELECTRON SYSTEM (eV)
  ---------------------------------------------------
  free  energy   TOTEN  =      -487.12292425 eV
  energy  without entropy=     -487.12291634  energy(sigma->0) =     -487.12292030
  in kB      -5.07531    -5.15421    -5.19946     0.30464    -0.05923    -0.25820
  external pressure =       -5.14 kB  Pullay stress =        0.00 kB
 VOLUME and BASIS-vectors are now :
 -----------------------------------------------------------------------------
  energy-cutoff  :      600.00
  volume of cell :      598.46
      direct lattice vectors                 reciprocal lattice vectors
     7.145848807  0.032234817  0.025396229     0.139632971  0.057878285  0.013316989
    -3.489230345  8.424522190 -0.028932489    -0.000575545  0.118502320  0.011531475
    -0.545001033 -0.968211981  9.922555252    -0.000359061  0.000197396  0.100780032
  length of vectors
     7.145966640  9.118560173  9.984566254     0.151738607  0.119063454  0.100780865

VASP's OUTCAR for polymorph S40, relaxed in r2SCAN+D3(BJ)
  FREE ENERGIE OF THE ION-ELECTRON SYSTEM (eV)
  ---------------------------------------------------
  free  energy   TOTEN  =      -500.25358110 eV
  energy  without entropy=     -500.25358110  energy(sigma->0) =     -500.25358110
 Edisp (eV)   -3.83288
  in kB      -5.60969    -4.90320    -5.06953     0.00708    -0.19336    -0.18223
  external pressure =       -5.19 kB  Pullay stress =        0.00 kB
 VOLUME and BASIS-vectors are now :
 -----------------------------------------------------------------------------
  energy-cutoff  :      600.00
  volume of cell :      655.08
      direct lattice vectors                 reciprocal lattice vectors
     6.167942158  0.005787488 -0.015636641     0.162167336  0.046895422  0.032625618
    -2.867839360  9.914830150  0.003363262    -0.000007798  0.100845141  0.034249213
    -1.103157401 -3.638549665 10.713281202     0.000236695  0.000036788  0.093378952
  length of vectors
     6.167964693 10.321258199 11.367954698     0.171935617  0.106502353  0.093379259

VASP's OUTCAR for polymorph S40, relaxed in r2SCAN+D4
  FREE ENERGIE OF THE ION-ELECTRON SYSTEM (eV)
  ---------------------------------------------------
  free  energy   TOTEN  =      -499.72946992 eV
  energy  without entropy=     -499.72946992  energy(sigma->0) =     -499.72946992
  Edisp (eV):   -3.27846
  in kB      -6.14892    -5.51004    -5.14058    -0.06002    -0.09567    -0.25352
  external pressure =       -5.60 kB  Pullay stress =        0.00 kB
 VOLUME and BASIS-vectors are now :
 -----------------------------------------------------------------------------
  energy-cutoff  :      600.00
  volume of cell :      660.92
      direct lattice vectors                 reciprocal lattice vectors
     6.170187845  0.011398542 -0.023767693     0.162109134  0.046528885  0.032572478
    -2.859883013  9.944846297  0.027340596    -0.000055103  0.100445642  0.033866861
    -1.120907086 -3.629729471 10.763582245     0.000358103 -0.000152399  0.092891772
  length of vectors
     6.170244150 10.347929563 11.414292421     0.171770996  0.106001388  0.092892588

VASP's OUTCAR for polymorph S40, relaxed in r2SCAN+rVV10
  FREE ENERGIE OF THE ION-ELECTRON SYSTEM (eV)
  ---------------------------------------------------
  free  energy   TOTEN  =      -487.20614104 eV
  energy  without entropy=     -487.20614104  energy(sigma->0) =     -487.20614104
  in kB      -6.49296    -5.78681    -5.26011     0.11876     0.05774    -0.02606
  external pressure =       -5.85 kB  Pullay stress =        0.00 kB
 VOLUME and BASIS-vectors are now :
 -----------------------------------------------------------------------------
  energy-cutoff  :      600.00
  volume of cell :      652.09
      direct lattice vectors                 reciprocal lattice vectors
     6.170999129  0.003788369 -0.006902481     0.162054681  0.047467915  0.031745194
    -2.884720888  9.900317131 -0.077646126    -0.000024688  0.101262447  0.033505266
    -1.059106303 -3.541156705 10.701602850     0.000104345  0.000765332  0.093707521
  length of vectors
     6.171004152 10.312318983 11.321916823     0.171821651  0.106661551  0.093710704
